# Thermal expansion and heat capacity: ScTl8FeBr12Cl2, polymorph S703

The nominal charges in ScTl8FeBr12Cl2 are Sc +3, Tl +1, Fe +3, Br -1 and Cl -1.

Thermal expansion and heat capacity of polymorph S703, from harmonic phonons in the learned potential
| At 300 K | Value | Error bar | The bar covers |
| --- | --- | --- | --- |
| Volume expansion, first order (10⁻⁶/K) | 105.4 | ±3.3 | supercell, mesh and strain; the two theories |
| Volume expansion, quasi-harmonic over volume (10⁻⁶/K) | 102.2 | ±13.6 | the two theories; the fit's range |
| Grüneisen parameter, αBV/Cv | 1.53 | ±0.05 | supercell, mesh and strain; the two theories |
| Cp (J/(K mol of atoms)) | 25.85 | ±0.09 | supercell, mesh and strain; the expansion's bar |
| Vibrational entropy (J/(K mol of atoms)) | 53.35 | ±0.03 | supercell, mesh and strain |
| Static bulk modulus (GPa) | 18.7 | ±0.1 | supercell, mesh and strain |
| Bulk modulus, quasi-harmonic over volume (GPa) | 17.0 | ±1.6 | the fit's range |
| Cp (J/(g K)) | 0.224 | ±0.001 | supercell, mesh and strain; the expansion's bar |
| Debye temperature of the hot limit, from the mean square frequency (K) | 201 | not calculated | nothing |

Linear expansion of S703 at 300 K, to first order (10⁻⁶/K)
| Run | Along a | Along b | Along c | Least principal value | Middle | Greatest |
| --- | --- | --- | --- | --- | --- | --- |
| Main | 24.2 | 31.7 | 56.6 | 5.0 | 39.9 | 60.5 |
| Repeated with other settings | 17.8 | 34.3 | 59.7 | 1.5 | 40.2 | 62.6 |

Against temperature
| T (K) | Volume expansion, first order (10⁻⁶/K) | Volume expansion, quasi-harmonic over volume (10⁻⁶/K) | Cp, first order (J/(g K)) | Bulk modulus, quasi-harmonic over volume (GPa) |
| --- | --- | --- | --- | --- |
| 100 | 97.0 | 93.0 | 0.188 | 18.1 |
| 200 | 103.8 | 100.4 | 0.215 | 17.5 |
| 300 | 105.4 | 102.2 | 0.224 | 17.0 |
| 400 | 106.0 | none | 0.231 | none |

Sources of the error bar on the first-order volume expansion of S703, added in quadrature
| Source | Arithmetic | Change (10⁻⁶/K) |
| --- | --- | --- |
| supercell, mesh and strain | 104.25 − 105.39 | −1.14 |
| the two theories | 102.24 − 105.39 | −3.15 |

Limits and warnings
No bar covers anharmonicity beyond the quasi-harmonic level or the functional's error.
The potential has no spins, so magnetic order, its heat capacity and its coupling to the lattice are left out.
In S703 42% of the rms force at 300 K isn't harmonic, so its values at that temperature and above are rough.
No separate long-range electric term is added to the phonons, so the splitting of longitudinal from transverse optical modes is missing at Γ and rough near it.
Values above room temperature assume that the phase survives.

Wall time and hardware
The relaxation and the phonons at rest, under strain and at each volume, with their tests, in the learned potential, for S703 (48 atoms in the cell): 14 s on one H100 and 20 CPU cores, both shared with up to five other calculations.


The route over volume fits a parabola to the phonons' free energy and entropy. On the same volumes, other polynomials give:
| T (K) | Fit | Volume expansion (10⁻⁶/K) | Bulk modulus (GPa) |
| --- | --- | --- | --- |
| 300 | Parabola, as above | 102.2 | 17.0 |
| 300 | Cubic | 67.8 | 23.4 |
| 300 | Quartic | 66.9 | 23.7 |
So these quasi-harmonic values hang on the fit's order, which no bar covers. The higher orders also follow the noise more, so they
  don't replace the parabola's.